# A search for the whole electrode reaction for F2-1: CaCu5P4O16

Its self-consistent runs, the preliminary ones and those for corrections included. Energies and band edges depend on the program, functional, cutoff and k-points. VASP's pressures are less well converged than its energies
| Program | Functional | Cutoff (eV) | Cell | Å³/atom | k-points | Energy (eV) | Pressure (GPa) | Largest force (eV/Å) |
| --- | --- | --- | --- | --- | --- | --- | --- | --- |
| VASP | r2scan+rvv10 (spin) | 500 | Cu3P2O8 | 10.890 | 26 | −117.58937 |  | 0.5190 |
| VASP | r2scan+rvv10 (spin) | 600 | Cu3P2O8 | 10.670 | 26 | −117.64246 | −0.038 | 0.0138 |
| VASP | r2scan+rvv10 (spin) | 600 | Cu3P2O8 | 10.670 | 76 | −117.64260 | −0.022 | 0.0144 |
| VASP | r2scan+rvv10 | 500 | Cu3P2O8 | 10.670 | 38 | −116.55848 |  | 0.3658 |
| VASP | r2scan+rvv10 (spin) | 500 | Cu3P2O8 | 10.670 | 38 | −117.64516 |  | 0.0185 |
| VASP | r2scan+rvv10 (spin) | 500 | Cu3P2O8 | 10.670 | 38 | −117.66843 |  | 0.0794 |
| VASP | r2scan+rvv10 (spin) | 500 | Cu6P4O16 | 10.670 | 22 | −235.34222 |  | 0.0918 |
| VASP | r2scan+rvv10 (spin) | 500 | Cu3P2O8 | 10.670 | 42 | −117.64555 |  | 0.0187 |
| VASP | r2scan+rvv10 (spin) | 500 | Cu6P4O16 | 10.670 | 20 | −235.30884 |  | 0.0985 |
| VASP | r2scan+rvv10 (spin) | 500 | Cu3P2O8 | 10.670 | 38 | −117.64598 |  | 0.0170 |
| VASP | r2scan+rvv10 (spin) | 600 | Cu3P2O8 | 10.670 | 76 | −117.66611 | 0.011 | 0.0824 |
| VASP | r2scan+rvv10 (spin) | 500 | Ca6Cu6P8O32 | 12.328 | 5 | −516.67561 |  | 0.5607 |
| VASP | r2scan+rvv10 (spin) | 600 | Ca6Cu6P8O32 | 12.021 | 4 | −516.92029 | 0.100 | 0.0188 |
| VASP | r2scan+rvv10 | 500 | Ca6Cu6P8O32 | 12.021 | 5 | −514.37500 |  | 0.4960 |
| VASP | r2scan+rvv10 (spin) | 500 | Ca6Cu6P8O32 | 12.021 | 5 | −516.86727 |  | 0.0380 |
| VASP | r2scan+rvv10 (spin) | 500 | Ca6Cu6P8O32 | 12.021 | 5 | −516.92081 |  | 0.1160 |
| VASP | r2scan+rvv10 (spin) | 500 | Ca6Cu6P8O32 | 12.021 | 5 | −516.86555 |  | 0.0350 |
| VASP | r2scan+rvv10 (spin) | 600 | Ca6Cu6P8O32 | 12.021 | 14 | −516.97612 | −0.027 | 0.1096 |
| VASP | r2scan+rvv10 (spin) | 500 | O10P2Cu5 | 11.495 | 14 | −153.10725 |  | 0.5840 |
| VASP | r2scan+rvv10 (spin) | 600 | O10P2Cu5 | 11.125 | 14 | −153.20528 | −0.020 | 0.0248 |
| VASP | r2scan+rvv10 (spin) | 600 | O10P2Cu5 | 11.125 | 76 | −153.20523 | −0.021 | 0.0242 |
| VASP | r2scan+rvv10 | 500 | O10P2Cu5 | 11.125 | 31 | −152.05312 |  | 0.3846 |
| VASP | r2scan+rvv10 (spin) | 500 | O10P2Cu5 | 11.125 | 31 | −153.21377 |  | 0.0293 |
| VASP | r2scan+rvv10 (spin) | 500 | O10P2Cu5 | 11.125 | 31 | −153.28994 |  | 0.1359 |
| VASP | r2scan+rvv10 (spin) | 500 | O10P2Cu5 | 11.125 | 31 | −153.28667 |  | 0.2342 |
| VASP | r2scan+rvv10 (spin) | 500 | O10P2Cu5 | 11.125 | 31 | −153.32194 |  | 0.2050 |
| VASP | r2scan+rvv10 (spin) | 500 | O10P2Cu5 | 11.125 | 31 | −153.25912 |  | 0.1609 |
| VASP | r2scan+rvv10 (spin) | 500 | O20P4Cu10 | 11.125 | 16 | −306.66279 |  | 0.1964 |
| VASP | r2scan+rvv10 (spin) | 500 | O10P2Cu5 | 11.125 | 31 | −153.21227 |  | 0.0300 |
| VASP | r2scan+rvv10 (spin) | 600 | O10P2Cu5 | 11.100 | 10 | −153.32504 | −0.001 | 0.0166 |
| VASP | r2scan+rvv10 (spin) | 600 | O20P4Cu10 | 11.126 | 5 | −306.67096 | 0.039 | 0.0144 |
| VASP | r2scan+rvv10 (spin) | 500 | Ca4Cu4P8O28 | 11.849 | 6 | −429.49729 |  | 0.3191 |
| VASP | r2scan+rvv10 (spin) | 600 | Ca4Cu4P8O28 | 11.529 | 4 | −429.68714 | 0.140 | 0.0249 |
| VASP | r2scan+rvv10 | 500 | Ca4Cu4P8O28 | 11.529 | 6 | −427.51275 |  | 0.2536 |
| VASP | r2scan+rvv10 (spin) | 500 | Ca4Cu4P8O28 | 11.529 | 6 | −429.62881 |  | 0.0403 |
| VASP | r2scan+rvv10 (spin) | 500 | Ca4Cu4P8O28 | 11.529 | 6 | −429.62959 |  | 0.0361 |
| VASP | r2scan+rvv10 (spin) | 500 | Ca4Cu4P8O28 | 11.529 | 6 | −429.63223 |  | 0.0359 |
| VASP | r2scan+rvv10 (spin) | 600 | Ca4Cu4P8O28 | 11.529 | 17 | −429.69201 | 0.072 | 0.0276 |
| VASP | r2scan+rvv10 (spin) | 500 | Ca3P2O8 | 11.381 | 7 | −140.33340 |  | 0.0481 |
| VASP | r2scan+rvv10 | 600 | Ca3P2O8 | 11.227 | 5 | −140.37692 | −0.016 | 0.0044 |
| VASP | r2scan+rvv10 | 600 | Ca3P2O8 | 11.227 | 28 | −140.37697 | 0.008 | 0.0041 |
| VASP | r2scan+rvv10 (spin) | 500 | Na24P8O32 | 12.288 | 5 | −488.64887 |  | 0.0922 |
| VASP | r2scan+rvv10 | 600 | Na24P8O32 | 11.928 | 3 | −488.91217 | −0.069 | 0.0205 |
| VASP | r2scan+rvv10 | 600 | Na24P8O32 | 11.928 | 8 | −488.91707 | 0.001 | 0.0208 |
| VASP | r2scan+rvv10 (spin) | 500 | Cu1 | 11.454 | 20 | −10.59247 |  | 0.0000 |
| VASP | r2scan+rvv10 | 600 | Cu1 | 11.268 | 72 | −10.54406 | −0.087 | 0.0000 |
| VASP | r2scan+rvv10 (spin) | 500 | Cu1 | 11.268 | 120 | −10.55269 |  | 0.0000 |
| VASP | r2scan+rvv10 | 500 | Cu1 | 11.268 | 120 | −10.55269 |  | 0.0000 |
| VASP | r2scan+rvv10 | 600 | Cu1 | 11.268 | 286 | −10.54506 | 0.047 | 0.0000 |
